# Searches of neighbouring compositions: EuAs3W3O18

DFT here is VASP in r²SCAN+rVV10. “The potential” is a learned interatomic potential.

EuAs3O9, as DFT relaxed it:
R-3m; a 8.374, b 8.374, c 15.213, α 90.0, β 90.0, γ 120.0
Eu 6c 0.333 0.667 0.002
As 18g 0.994 0.327 0.167
O 18h 0.582 0.791 0.101
O 18h 0.748 0.874 0.236
O 18h 0.540 0.460 0.431
Eu has 6 O at 2.35–2.37 Å; As has 6 O at 1.80–1.86 Å.

The relaxation of EuAs3O9 on the coarser k-mesh, printed by the script:
step   energy/eV  volume/Å³  force/(eV/Å)  pressure/GPa  cycles
   1  -312.48514    301.983        0.4973         4.065      54
   2   -312.5701     307.26        0.0224         0.397      22
   3  -312.57059    307.964         0.004        -0.022      15

VASP's OSZICAR for EuAs3O9, on the final 5×5×5 k-mesh:
       N       E                     dE             d eps       ncg     rms          rms(c)
DAV:   1     0.599544066593E+04    0.59954E+04   -0.72274E+04 19146   0.684E+03
DAV:   2     0.154415485149E+04   -0.44513E+04   -0.40117E+04 11704   0.170E+03
DAV:   3    -0.445037246829E+02   -0.15887E+04   -0.14114E+04 14952   0.525E+02
DAV:   4    -0.362733682069E+03   -0.31823E+03   -0.30424E+03 15744   0.237E+02
DAV:   5    -0.384754650695E+03   -0.22021E+02   -0.21480E+02 16648   0.656E+01
DAV:   6    -0.385880769850E+03   -0.11261E+01   -0.11155E+01 18656   0.141E+01    0.645E+01
DAV:   7    -0.316037728075E+03    0.69843E+02   -0.28261E+01 18816   0.357E+01    0.498E+01
DAV:   8    -0.313059794283E+03    0.29779E+01   -0.23298E+01 20304   0.291E+01    0.587E+01
DAV:   9    -0.313392800172E+03   -0.33301E+00   -0.21380E+00 16728   0.633E+00    0.676E+01
DAV:  10    -0.312551712899E+03    0.84109E+00   -0.10359E+00 19496   0.879E+00    0.724E+01
DAV:  11    -0.312596396137E+03   -0.44683E-01   -0.87979E-01 21032   0.511E+00    0.734E+01
DAV:  12    -0.312403244832E+03    0.19315E+00   -0.12031E+00 16952   0.117E+01    0.833E+01
DAV:  13    -0.312518348374E+03   -0.11510E+00   -0.28920E-01 18440   0.719E+00    0.887E+01
DAV:  14    -0.313072708608E+03   -0.55436E+00   -0.23600E-01 18312   0.538E+00    0.105E+02
DAV:  15    -0.312846036401E+03    0.22667E+00   -0.24273E-01 17664   0.454E+00    0.122E+02
DAV:  16    -0.312959049389E+03   -0.11301E+00   -0.49166E-02 18936   0.185E+00    0.117E+02
DAV:  17    -0.312908810676E+03    0.50239E-01   -0.11946E-02 20760   0.773E-01    0.113E+02
DAV:  18    -0.312765486034E+03    0.14332E+00   -0.72280E-02 20472   0.215E+00    0.868E+01
DAV:  19    -0.312574608271E+03    0.19088E+00   -0.24909E-01 20336   0.549E+00    0.409E+01
DAV:  20    -0.312600892042E+03   -0.26284E-01   -0.34330E-01 19880   0.426E+00    0.413E+00
DAV:  21    -0.312616663519E+03   -0.15771E-01   -0.14815E-01 19760   0.253E+00    0.228E+01
DAV:  22    -0.312616511557E+03    0.15196E-03   -0.14210E-01 20016   0.364E+00    0.934E+00
DAV:  23    -0.312625887868E+03   -0.93763E-02   -0.26130E-02 18640   0.115E+00    0.128E+01
DAV:  24    -0.312628031667E+03   -0.21438E-02   -0.60085E-03 19800   0.494E-01    0.113E+01
DAV:  25    -0.312622066566E+03    0.59651E-02   -0.11046E-02 20880   0.965E-01    0.105E+00
DAV:  26    -0.312620443799E+03    0.16228E-02   -0.31910E-03 18648   0.529E-01    0.710E-01
DAV:  27    -0.312620094273E+03    0.34953E-03   -0.16670E-03 22264   0.224E-01    0.108E+00
DAV:  28    -0.312619819235E+03    0.27504E-03   -0.30948E-04 19704   0.139E-01    0.156E+00
DAV:  29    -0.312619768002E+03    0.51233E-04   -0.19734E-04 19344   0.891E-02    0.148E+00
DAV:  30    -0.312619592823E+03    0.17518E-03   -0.51332E-04 17976   0.270E-01    0.641E-01
DAV:  31    -0.312619609411E+03   -0.16588E-04   -0.37527E-04 17592   0.930E-02    0.504E-01
DAV:  32    -0.312619542120E+03    0.67291E-04   -0.76067E-05 15528   0.101E-01    0.301E-01
DAV:  33    -0.312619562432E+03   -0.20313E-04   -0.62245E-05 15080   0.388E-02    0.202E-01
DAV:  34    -0.312619564586E+03   -0.21537E-05   -0.60199E-06  8240   0.334E-02
   1 F= -.31261956E+03 E0= -.31257342E+03  d E =-.922974E-01  mag=    11.9854

As2WO8, as DFT relaxed it:
P-1; a 4.808, b 5.828, c 9.113, α 91.4, β 96.5, γ 91.9
As 1a 0.000 0.000 0.000
As 2i 0.450 0.749 0.806
As 1f 0.500 0.000 0.500
W 2i 0.048 0.277 0.712
O 2i 0.323 0.493 0.846
O 2i 0.876 0.501 0.636
O 2i 0.271 0.979 0.869
O 2i 0.396 0.769 0.620
O 2i 0.784 0.776 0.885
O 2i 0.351 0.217 0.610
O 2i 0.871 0.224 0.889
O 2i 0.830 0.039 0.613
As has 4 or 6 O at 1.66–1.87 Å; W has 5 O at 1.69–2.07 Å, not counting any longer bonds.

The relaxation of As2WO8 on the coarser k-mesh, printed by the script:
step   energy/eV  volume/Å³  force/(eV/Å)  pressure/GPa  cycles
   1  -291.03073    251.492        0.3045         2.889      10
   2  -291.00591     256.55        0.2873         1.622      12
   3  -291.06623    254.164        0.0792        -0.343      10
   4  -291.06086    253.477        0.0803        -0.283      12
   5  -291.06876    253.592        0.0637         0.184      12
   6   -291.0735    253.508        0.0344         0.122      13

VASP's OSZICAR for As2WO8, on the final 5×4×3 k-mesh:
       N       E                     dE             d eps       ncg     rms          rms(c)
DAV:   1    -0.291575338903E+03   -0.29158E+03   -0.57705E+00 10460   0.223E+01    0.556E+01
DAV:   2    -0.291235163710E+03    0.34018E+00   -0.23960E+00 10964   0.149E+01    0.354E+01
DAV:   3    -0.292025243956E+03   -0.79008E+00   -0.22968E+00 12124   0.143E+01    0.780E+00
DAV:   4    -0.291079782940E+03    0.94546E+00   -0.17339E+00 11764   0.911E+00    0.144E+00
DAV:   5    -0.291092003211E+03   -0.12220E-01   -0.15873E-01  9436   0.182E+00    0.114E+00
DAV:   6    -0.291091525539E+03    0.47767E-03   -0.68870E-03 11500   0.487E-01    0.359E-01
DAV:   7    -0.291091396957E+03    0.12858E-03   -0.63514E-04 10948   0.153E-01    0.190E-01
DAV:   8    -0.291091371823E+03    0.25134E-04   -0.21947E-04 10436   0.112E-01    0.155E-01
DAV:   9    -0.291091373300E+03   -0.14767E-05   -0.11441E-04 10252   0.779E-02    0.316E-02
DAV:  10    -0.291091369734E+03    0.35655E-05   -0.84510E-06  4956   0.341E-02
   1 F= -.29109137E+03 E0= -.29109137E+03  d E =-.829415E-37

EuAs5O14, as DFT relaxed it:
P-1; a 4.879, b 7.757, c 8.249, α 90.1, β 91.8, γ 105.8
Eu 1h 0.500 0.500 0.500
As 1a 0.000 0.000 0.000
As 2i 0.108 0.751 0.285
As 2i 0.564 0.117 0.232
O 2i 0.874 0.062 0.192
O 2i 0.842 0.738 0.405
O 2i 0.369 0.947 0.350
O 2i 0.754 0.420 0.712
O 2i 0.353 0.698 0.662
O 2i 0.955 0.207 0.917
O 2i 0.631 0.870 0.941
Eu has 6 O at 2.29–2.30 Å; As has 4 or 6 O at 1.63–1.86 Å.

The relaxation of EuAs5O14 on the coarser k-mesh, printed by the script:
step   energy/eV  volume/Å³  force/(eV/Å)  pressure/GPa  cycles
   1  -221.61023    300.033        0.4007         2.479      45
   2   -221.5969    306.067        0.4079         1.528      22
   3  -221.66599     301.83        0.0594         0.101      19
   4  -221.66717    301.052        0.0608        -0.026      27
   5  -221.67085    300.861        0.0186        -0.059      17
   6  -221.67091    299.792        0.0211         0.183      22
   7  -221.67135    300.265        0.0049          0.05      18

VASP's OSZICAR for EuAs5O14, on the final 5×3×3 k-mesh:
       N       E                     dE             d eps       ncg     rms          rms(c)
DAV:   1     0.421562528266E+04    0.42156E+04   -0.63043E+04 17422   0.679E+03
DAV:   2     0.112070408859E+04   -0.30949E+04   -0.27916E+04 10412   0.183E+03
DAV:   3    -0.444158168507E+02   -0.11651E+04   -0.10442E+04 13484   0.498E+02
DAV:   4    -0.265448340648E+03   -0.22103E+03   -0.21333E+03 13877   0.228E+02
DAV:   5    -0.280982596321E+03   -0.15534E+02   -0.15232E+02 14984   0.665E+01
DAV:   6    -0.281650873819E+03   -0.66828E+00   -0.66325E+00 16496   0.129E+01    0.549E+01
DAV:   7    -0.225659804860E+03    0.55991E+02   -0.18187E+01 17824   0.390E+01    0.450E+01
DAV:   8    -0.221449579856E+03    0.42102E+01   -0.18571E+01 18816   0.335E+01    0.455E+01
DAV:   9    -0.221551024309E+03   -0.10144E+00   -0.20948E+00 16152   0.872E+00    0.439E+01
DAV:  10    -0.221852779005E+03   -0.30175E+00   -0.16583E+00 15856   0.242E+01    0.226E+01
DAV:  11    -0.221680641124E+03    0.17214E+00   -0.28771E+00 17768   0.154E+01    0.173E+01
DAV:  12    -0.221652070578E+03    0.28571E-01   -0.50100E-01 15896   0.443E+00    0.833E+00
DAV:  13    -0.221667544380E+03   -0.15474E-01   -0.13624E-01 16848   0.461E+00    0.259E+00
DAV:  14    -0.221671661359E+03   -0.41170E-02   -0.53506E-02 18552   0.145E+00    0.183E+00
DAV:  15    -0.221666686167E+03    0.49752E-02   -0.13562E-02 17368   0.129E+00    0.137E+00
DAV:  16    -0.221666508831E+03    0.17734E-03   -0.11207E-02 17848   0.691E-01    0.761E-01
DAV:  17    -0.221668867131E+03   -0.23583E-02   -0.82650E-03 17984   0.578E-01    0.746E-01
DAV:  18    -0.221669474941E+03   -0.60781E-03   -0.13607E-03 17832   0.199E-01    0.665E-01
DAV:  19    -0.221670399299E+03   -0.92436E-03   -0.29458E-03 17480   0.320E-01    0.516E-01
DAV:  20    -0.221670813483E+03   -0.41418E-03   -0.63977E-04 15800   0.163E-01    0.544E-01
DAV:  21    -0.221670922454E+03   -0.10897E-03   -0.58092E-04 16200   0.296E-01    0.256E-01
DAV:  22    -0.221671014540E+03   -0.92086E-04   -0.37499E-04 15944   0.190E-01    0.136E-01
DAV:  23    -0.221671051703E+03   -0.37163E-04   -0.29078E-04 15288   0.154E-01    0.964E-02
DAV:  24    -0.221671086576E+03   -0.34872E-04   -0.87388E-05 11672   0.499E-02    0.114E-01
DAV:  25    -0.221671118485E+03   -0.31909E-04   -0.44183E-05  9168   0.501E-02    0.695E-02
DAV:  26    -0.221671157965E+03   -0.39479E-04   -0.51639E-05  9376   0.719E-02    0.905E-02
DAV:  27    -0.221671208059E+03   -0.50094E-04   -0.63720E-05 11680   0.713E-02    0.705E-02
DAV:  28    -0.221671250704E+03   -0.42645E-04   -0.42499E-05 10096   0.603E-02    0.459E-02
DAV:  29    -0.221671289209E+03   -0.38505E-04   -0.25028E-05  9632   0.429E-02    0.442E-02
DAV:  30    -0.221671350666E+03   -0.61457E-04   -0.45007E-05 10014   0.769E-02    0.579E-02
DAV:  31    -0.221671386760E+03   -0.36094E-04   -0.22908E-05  9928   0.438E-02    0.554E-02
DAV:  32    -0.221671572803E+03   -0.18604E-03   -0.20461E-04 11842   0.172E-01    0.470E-02
DAV:  33    -0.221671650554E+03   -0.77751E-04   -0.93147E-05 11606   0.113E-01    0.494E-02
DAV:  34    -0.221671709870E+03   -0.59316E-04   -0.67754E-05 10666   0.114E-01    0.386E-02
DAV:  35    -0.221671725861E+03   -0.15991E-04   -0.45689E-05 11606   0.743E-02    0.435E-02
DAV:  36    -0.221671724437E+03    0.14241E-05   -0.19044E-05  9582   0.433E-02
   1 F= -.22167172E+03 E0= -.22167172E+03  d E =-.542890E-29  mag=     5.9999

As2W3O14, as DFT relaxed it:
P1; a 5.076, b 5.200, c 9.639, α 95.1, β 99.5, γ 97.7
As 0.360 0.700 0.561
As 0.737 0.106 0.454
W 0.148 0.048 0.024
W 0.908 0.572 0.241
W 0.879 0.474 0.764
O 0.480 0.047 0.019
O 0.622 0.577 0.122
O 0.054 0.301 0.153
O 0.931 0.781 0.898
O 0.685 0.654 0.610
O 0.086 0.295 0.888
O 0.424 0.012 0.499
O 0.205 0.720 0.699
O 0.677 0.313 0.335
O 0.571 0.326 0.785
O 0.135 0.823 0.172
O 0.943 0.227 0.608
O 0.206 0.511 0.415
O 0.858 0.852 0.384
As has 4 O at 1.65–1.78 Å; W has 5 or 6 O at 1.69–2.17 Å, not counting any longer bonds.

The relaxation of As2W3O14 on the coarser k-mesh, printed by the script:
step   energy/eV  volume/Å³  force/(eV/Å)  pressure/GPa  cycles
   1  -304.07037    247.755        0.4302         1.471       9
   2  -304.05066    252.739        0.4583         0.484      12
   3   -304.0962    246.694         0.285         0.128      12
   4  -304.08778    246.509        0.2531        -0.709      11
   5  -304.10847    248.055        0.0855        -0.122      11
   6   -304.1086    246.735        0.0636         0.015      11
   7  -304.11071    247.064        0.0261        -0.012      13
   8  -304.11052    247.122        0.0273        -0.046      13
   9   -304.1109     247.05        0.0133        -0.024      13

VASP's OSZICAR for As2W3O14, on the final 5×5×3 k-mesh:
       N       E                     dE             d eps       ncg     rms          rms(c)
DAV:   1    -0.304185723454E+03   -0.30419E+03   -0.42979E+00 10480   0.179E+01    0.698E+01
DAV:   2    -0.304129014187E+03    0.56709E-01   -0.37781E-01 11880   0.778E+00    0.437E+01
DAV:   3    -0.304257226055E+03   -0.12821E+00   -0.37095E-01 13408   0.638E+00    0.294E+00
DAV:   4    -0.304110594608E+03    0.14663E+00   -0.21639E-01 13016   0.445E+00    0.764E-01
DAV:   5    -0.304112478191E+03   -0.18836E-02   -0.28357E-02 10712   0.110E+00    0.834E-01
DAV:   6    -0.304112365572E+03    0.11262E-03   -0.31188E-03 11544   0.369E-01    0.249E-01
DAV:   7    -0.304112315007E+03    0.50564E-04   -0.23914E-04 11912   0.143E-01    0.117E-01
DAV:   8    -0.304112317808E+03   -0.28008E-05   -0.11681E-04 13320   0.940E-02    0.482E-02
DAV:   9    -0.304112310736E+03    0.70727E-05   -0.30370E-05  9152   0.581E-02    0.122E-02
DAV:  10    -0.304112309174E+03    0.15621E-05   -0.59160E-06  5280   0.198E-02
   1 F= -.30411231E+03 E0= -.30411231E+03  d E =-.188646E-54

The lowest states of the two searches for As2WO8, in the potential:
group  atoms  Å³/atom  meV/atom
P-1       22    11.43       0.0
Pc        22    11.26       0.3
P1        22    12.49       2.2
P-1       22    11.53       6.8
P1        22    12.19      12.6
P1        11    14.43      15.9
P1        22    11.55      17.0
P1        22    12.99      19.2
P21       44    12.23      20.7
P1        22    12.82      20.9
P1        44    11.80      23.0
C2/m      22    13.19      24.7

The lowest of them:
P-1; a 4.806, b 5.817, c 9.067, α 91.4, β 96.6, γ 92.0
As 1a 0.000 0.000 0.000
As 2i 0.449 0.750 0.806
As 1f 0.500 0.000 0.500
W 2i 0.049 0.276 0.712
O 2i 0.327 0.493 0.847
O 2i 0.880 0.501 0.635
O 2i 0.269 0.978 0.870
O 2i 0.398 0.771 0.621
O 2i 0.783 0.781 0.884
O 2i 0.353 0.216 0.609
O 2i 0.874 0.225 0.890
O 2i 0.830 0.040 0.613
As has 4 or 6 O at 1.65–1.85 Å; W has 5 O at 1.68–2.08 Å, not counting any longer bonds.

The lowest of them:
P-1; a 5.053, b 5.141, c 7.668, α 81.2, β 83.4, γ 77.0
As 2i 0.233 0.264 0.661
W 2i 0.343 0.336 0.209
O 1e 0.500 0.500 0.000
O 2i 0.363 0.527 0.668
O 2i 0.106 0.228 0.116
O 2i 0.104 0.670 0.268
O 2i 0.620 0.009 0.206
O 2i 0.757 0.818 0.543
As has 4 O at 1.64–1.70 Å; W has 6 O at 1.69–2.14 Å.

The lowest states of the two searches for As2W3O14, in the potential:
group  atoms  Å³/atom  meV/atom
P1        19    13.04       0.0
P1        19    13.25       1.9
P1        19    14.43       3.9
P1        38    13.23       4.6
P1        19    13.62       4.7
P1        19    13.20       5.3
P1        19    13.25       5.5
P1        38    13.17       5.7
P1        38    12.90       6.4
P1        19    13.44       6.9
P1        19    13.98       7.8
P1        19    14.22       8.8

The lowest of them:
P1; a 5.117, b 5.190, c 9.616, α 94.9, β 99.7, γ 98.0
As 0.361 0.697 0.560
As 0.738 0.102 0.454
W 0.143 0.046 0.024
W 0.906 0.571 0.241
W 0.885 0.472 0.764
O 0.472 0.046 0.019
O 0.620 0.580 0.124
O 0.043 0.303 0.149
O 0.930 0.794 0.894
O 0.678 0.647 0.610
O 0.099 0.314 0.890
O 0.429 0.007 0.499
O 0.204 0.718 0.695
O 0.679 0.310 0.336
O 0.585 0.320 0.791
O 0.131 0.826 0.173
O 0.941 0.225 0.608
O 0.205 0.510 0.413
O 0.858 0.849 0.386
As has 4 O at 1.65–1.77 Å; W has 5 or 6 O at 1.69–2.16 Å, not counting any longer bonds.

The lowest states of the two searches for EuAs3O9, in the potential:
group  atoms  Å³/atom  meV/atom
R-3m      26    11.62       0.0
R-3m      26    11.62       0.0
C2221     26    14.33      16.4
C2221     26    14.33      16.4
P1        26    14.09      21.9
P-1       26    13.67      22.1
P-1       26    13.43      23.0
P-1       26    13.43      23.0
P1        26    14.27      23.9
P-1       26    16.74      25.3
Cc        26    16.35      29.7
Cc        26    16.35      29.7

The lowest of them:
R-3m; a 8.327, b 8.327, c 15.088, α 90.0, β 90.0, γ 120.0
Eu 6c 0.333 0.667 0.002
As 18g 0.994 0.327 0.167
O 18h 0.582 0.791 0.102
O 18h 0.748 0.874 0.236
O 18h 0.540 0.460 0.431
Eu has 6 O at 2.34–2.36 Å; As has 6 O at 1.79–1.84 Å.

The lowest states of the two searches for Eu2As4O13, in the potential:
group  atoms  Å³/atom  meV/atom
P1        38    13.19       0.0
P1        38    13.27       0.3
P1        38    13.37       1.7
P-1       38    13.38       2.7
P-1       38    13.33       6.4
P1        19    13.84       6.9
C2        19    16.22      13.3
P1        19    15.69      19.4
P1        19    15.05      20.0
P1        38    13.93      20.6
P1        38    16.61      22.3
P1        19    17.03      22.6

The lowest of them:
P1; a 7.237, b 7.853, c 9.474, α 74.4, β 88.3, γ 75.2
Eu 0.892 0.439 0.212
Eu 0.431 0.264 0.146
Eu 0.879 0.877 0.730
Eu 0.418 0.701 0.665
As 0.726 0.296 0.899
As 0.216 0.727 0.068
As 0.584 0.845 0.977
As 0.095 0.414 0.808
As 0.740 0.835 0.389
As 0.159 0.208 0.562
As 0.571 0.304 0.488
As 0.153 0.932 0.315
O 0.781 0.690 0.289
O 0.123 0.608 0.699
O 0.527 0.449 0.588
O 0.499 0.424 0.876
O 0.763 0.275 0.078
O 0.811 0.717 0.001
O 0.199 0.236 0.735
O 0.604 0.382 0.309
O 0.849 0.451 0.794
O 0.461 0.689 0.081
O 0.162 0.788 0.892
O 0.147 0.352 0.985
O 0.188 0.532 0.178
O 0.810 0.106 0.850
O 0.149 0.153 0.271
O 0.498 0.034 0.027
O 0.582 0.027 0.314
O 0.705 0.761 0.567
O 0.735 0.116 0.560
O 0.113 0.904 0.142
O 0.548 0.867 0.798
O 0.956 0.895 0.408
O 0.360 0.236 0.471
O 0.977 0.363 0.470
O 0.338 0.780 0.406
O 0.161 0.988 0.606
Eu has 7 or 8 O at 2.16–2.63 Å; As has 4 O at 1.63–1.77 Å.

The lowest states of the two searches for EuAs5O14, in the potential:
group  atoms  Å³/atom  meV/atom
P-1       20    15.00       0.0
P-1       20    15.00       0.0
P-1       40    14.23       3.3
P-1       40    13.07       4.7
P-1       40    13.07       4.7
P-1       60    13.12       7.6
P-1       60    13.12       7.6
P-1       60    13.04       7.8
P-1       40    14.34       9.1
P-1       40    14.37      12.3
P-1       40    14.37      12.3
P-1       40    14.48      13.1

The lowest of them:
P-1; a 4.866, b 7.761, c 8.235, α 90.0, β 91.1, γ 105.2
Eu 1h 0.500 0.500 0.500
As 1a 0.000 0.000 0.000
As 2i 0.108 0.754 0.286
As 2i 0.557 0.117 0.231
O 2i 0.865 0.062 0.189
O 2i 0.840 0.740 0.407
O 2i 0.365 0.948 0.348
O 2i 0.753 0.416 0.710
O 2i 0.364 0.699 0.665
O 2i 0.955 0.203 0.914
O 2i 0.638 0.873 0.941
Eu has 6 O at 2.29 Å; As has 4 or 6 O at 1.62–1.84 Å.

The lowest states of the two searches for EuAsW3O13, in the potential:
group  atoms  Å³/atom  meV/atom
P1        18    12.52       0.0
P1        18    14.25       0.3
P1        18    14.25       0.3
P1        18    12.37       0.8
P1        18    14.64       1.3
P1        18    13.57       2.8
P1        18    14.48       4.0
P1        36    14.56       5.7
P1        18    13.85       6.9
P1        36    14.78       8.6
P1        54    14.37       9.7
P1        18    14.08      10.5

The lowest of them:
P1; a 4.747, b 6.953, c 7.192, α 86.7, β 75.2, γ 79.1
Eu 0.278 0.664 0.843
As 0.912 0.367 0.661
W 0.579 0.095 0.996
W 0.518 0.499 0.332
W 0.021 0.870 0.318
O 0.866 0.554 0.809
O 0.180 0.354 0.457
O 0.702 0.294 0.189
O 0.793 0.646 0.320
O 0.581 0.424 0.599
O 0.310 0.027 0.225
O 0.916 0.908 0.069
O 0.495 0.934 0.850
O 0.368 0.320 0.947
O 0.740 0.020 0.466
O 0.344 0.633 0.151
O 0.208 0.732 0.499
O 0.932 0.155 0.784
Eu has 8 O at 2.30–2.70 Å; As has 4 O at 1.67–1.71 Å; W has 6 O at 1.70–2.27 Å.

The lowest states of the two searches for EuAs3WO12, in the potential:
group  atoms  Å³/atom  meV/atom
P1        17    14.84       0.0
P1        17    14.84       0.0
P1        17    15.22       0.7
P1        34    14.21       3.2
P1        17    14.24       4.2
P1        34    13.51       5.4
P1        17    14.73       6.0
P1        17    14.73       6.0
P1        34    13.75       6.6
P1        34    13.70       6.9
P1        17    14.62       6.9
P1        34    13.56       8.8

The lowest of them:
P1; a 5.294, b 5.822, c 8.248, α 96.5, β 92.3, γ 92.1
Eu 0.762 0.855 0.433
As 0.096 0.376 0.618
As 0.481 0.697 0.787
As 0.514 0.299 0.200
W 0.000 0.521 0.013
O 0.973 0.318 0.793
O 0.054 0.158 0.474
O 0.234 0.727 0.911
O 0.422 0.427 0.676
O 0.264 0.328 0.066
O 0.526 0.894 0.664
O 0.508 0.046 0.267
O 0.727 0.688 0.919
O 0.533 0.529 0.335
O 0.758 0.298 0.068
O 0.005 0.628 0.568
O 0.996 0.701 0.194
Eu has 6 O at 2.23–2.47 Å; As has 4 O at 1.63–1.78 Å; W has 6 O at 1.73–2.05 Å.
